# Thermal conductivity of the lattice: Fe5Pd4O2F14, polymorph S8

The nominal charges in Fe5Pd4O2F14 are Fe +2, Pd +2, O -2 and F -1.

Thermal conductivity of the lattice of polymorph S8, from three-phonon and isotope scattering in the learned potential (phono3py, relaxation times, with the terms between branches)
| T (K) | Mean over directions (W/(m K)) | Share from coherence between branches |
| --- | --- | --- |
| 100 | 3.69 | 7% |
| 200 | 2.09 | 26% |
| 300 | 1.69 | 41% |
| 600 | 1.32 | 62% |
| 900 | 1.18 | 72% |

At 300 K, in W/(m K)
| Mean | Error bar | Along a | Along b | Along c | Mean with 30 nm grains |
| --- | --- | --- | --- | --- | --- |
| 1.69 | ±0.15 | 2.29 | 1.98 | 1.00 | 1.45 |

Sources of the error bar of S8, added in quadrature
| Source | Arithmetic | Change (W/(m K)) |
| --- | --- | --- |
| Mesh, carried on to an endless one | (1.689 − 1.621)/(∛(108/36) − 1) | 0.154 |
| Range of the constants | 1.607 − 1.621 | −0.014 |

Diffusivity κ/C and effusivity √(κC) of S8, from the mean conductivity and the harmonic heat capacity
| T (K) | κ (W/(m K)) | C (MJ/(m³ K)) | Diffusivity (mm²/s) | Effusivity (W √s/(m² K)) |
| --- | --- | --- | --- | --- |
| 100 | 3.69 | 1.22 | 3.02 | 2120 |
| 300 | 1.69 | 2.43 | 0.694 | 2030 |
| 600 | 1.32 | 2.77 | 0.476 | 1910 |

The modes of S8 at 300 K, with medians weighted by the heat carried as particles
| Median frequency (THz) | Speed (km/s) | Lifetime (ps) | Mean free path (nm) |
| --- | --- | --- | --- |
| 1.7 | 1.68 | 4.2 | 7.3 |

Anharmonicity of S8
| T (K) | Width ÷ frequency, capped at 100%, mean by heat capacity | Heat capacity in overdamped modes | Anharmonic share of the rms force |
| --- | --- | --- | --- |
| 100 | 0.7% | 0.0% | 21% |
| 300 | 2.6% | 0.0% | 26% |
| 600 | 5.4% | 0.0% | 36% |

Limits and warnings
The bar is the mean's alone, and covers the mesh and the range of the third-order constants, but those constants weren't tested against DFT for S8. It doesn't cover the harmonic supercell's size, four-phonon scattering, the shift of frequencies with temperature or defects, which may matter more.
This is the lattice's part alone. If it is a metal, as in the DFT that relaxed it, the electrons carry heat too and scatter the phonons, and both are left out.
For these phonons DFT's structure of S8 was relaxed afresh in the learned potential, which changed it by 1.5% in volume and up to 0.91 Å in an atom's place. The phonons are those of the result, which can differ from the search's structure too.
The potential has no spins, so magnetic order, its heat capacity and its coupling to the lattice are left out.
For Fe in S8 41% of the rms force isn't harmonic at 600 K, so that element's motion is rough from there.
No separate long-range electric term is added to the phonons, so the splitting of longitudinal from transverse optical modes is missing at Γ and rough near it.
The values are for a perfect crystal, and assume that the phase survives at each temperature.

Wall time and hardware
The test of anharmonicity, the third-order constants and phono3py's three runs, in the learned potential, for S8 (50 atoms in the cell): 2,807 s on one H100 and 20 CPU cores, both shared with up to five other calculations.


Relaxed in the learned potential, S8 has the same structure as S7, with no atom over 0.01 Å from its counterpart. So these values
  are that one structure's, and can't tell those polymorphs apart.

